# Excerpts of the magnetic runs: ErAs3O9 (part 2 of 3)

These runs are our DFT code's, and start from VASP's structure. Unless another functional is named they are based on r²SCAN, with a Hubbard U where the polymorph has one.

The nominal charges in ErAs3O9 are Er +3, As +5 and O -2.

Collinear spin orders in r²SCAN+U, polymorph S15, with the occupation matrices held (which in tests changed such energies by up to about a third): the lowest 14 of 34, each against parallel spins in its own supercell (rows of the matrix on the primitive cell)
supercell    spins     above parallel (meV a primitive cell)  gap (eV)
110/020/001  ududdudu  -0.036                                 4.26
200/010/001  uduududd  -0.035                                 4.26
200/010/001  uuuddddu  -0.034                                 4.26
110/020/001  uuuudddd  -0.033                                 4.26
101/011/002  udddduuu  -0.031                                 4.25
101/011/002  uudddduu  -0.031                                 4.25
200/010/001  ududdudu  -0.030                                 4.25
101/011/002  uududdud  -0.028                                 4.25
101/011/002  uuuudddd  -0.028                                 4.25
200/010/001  udduduud  -0.027                                 4.25
101/011/002  udduduud  -0.025                                 4.25
101/011/002  uduududd  -0.025                                 4.25
200/010/001  uuuudddd  -0.024                                 4.25
101/011/002  ududdudu  -0.022                                 4.25

The order that is called the lowest from here on, polymorph S15
uddu in 100/010/001
It lies 0.015 meV a primitive cell above ududdudu in 110/020/001, and is taken because a near-tie goes to the earlier supercell in a fixed list, and to parallel spins.

Heisenberg fit, E = −Σ J s·s′ over pairs of unit spins within 8.56 Å, polymorph S15: 34 orders, rms energy 0.022 meV, rms miss of an order that is left out 0.003 meV
pair   distance (Å)  pairs a cell  J (meV)         error (meV)
Er–Er  5.35–5.35     1             -0.000          0.000
Er–Er  5.48–5.48     1             -0.000          0.000
Er–Er  5.62–5.64     2             -0.001          0.000
Er–Er  5.70–5.70     1             0.000           0.000
Er–Er  5.79–5.79     1             -0.000          0.000
Er–Er  5.87–5.91     2             -0.003          0.000
Er–Er  6.88–6.88     1             -0.000          0.000
Er–Er  6.93–6.93     1             0.000           0.000
Er–Er  6.99–7.00     2             -0.000          0.000
Er–Er  7.19–7.19     4             -0.002          0.000
Er–Er  7.91–7.93     2             -0.000          0.000
Er–Er  7.98–8.00     4             -0.000          0.000
Er–Er  8.09–8.11     2             0.000           0.000
Er–Er  8.23–8.25     2             -0.000          0.000
Er–Er  8.37–8.37     1             not determined
Er–Er  8.45–8.45     1             not determined

Our DFT code, HSE06, polymorph S15, the lowest order, run in supercell 100/010/001
Crystal: 52 atoms, lattice volume = 812.002 Å³
Magnetization: 0.0000 μB (242.0000 up, 242.0000 down)
Absolute magnetization: 12.0754 μB (∫|ρ↑−ρ↓|, with the PAW one-centre terms)
E sigma→0 (E₀):  -127054.662759 eV

Our DFT code, HSE06, polymorph S15, a rival (uudd in 100/010/001), run in supercell 100/010/001
Crystal: 52 atoms, lattice volume = 812.002 Å³
Magnetization: 0.0000 μB (242.0000 up, 242.0000 down)
Absolute magnetization: 12.0753 μB (∫|ρ↑−ρ↓|, with the PAW one-centre terms)
E sigma→0 (E₀):  -127054.662755 eV

That rival above the lowest order, polymorph S15. It is the closest among the orders that fit one supercell with the lowest, kept their moments before the hybrid and differ from it in the fitted pairs' alignments. The hybrid's difference is rounded to a hundredth of a meV
functional  meV a primitive cell
r²SCAN+U    0.004
HSE06       0.000
other orders that lie below that rival in r²SCAN+U and weren't run in HSE06: 19, the nearest within 0.000 meV of the lowest

No Monte Carlo for polymorph S15, as the fit doesn't determine the couplings: the orders' rms energy is under a tenth of a meV
range of the orders' energies, a spin, over k_B (K): 0.105

The lowest order after its own relaxation in r²SCAN+U+D4, polymorph S15
state         atoms  volume (Å³ an atom)  space group  E (eV)         gap (eV)  moments (μB)
lowest order  52     15.615               P1           -127245.52534  4.255     Er +2.97,-2.96,-2.97,+2.96



Our DFT code, the run with spin–orbit coupling, polymorph S15. Fully relativistic potentials give this energy a zero of its own.
  R²SCAN+U gives a shell that isn't half full too little orbital moment, in an f shell by several times, so its orbital and total
  moments here are unreliable
Magnetization: |M| = 0.0006 μB,  M = (+0.0001, -0.0002, -0.0006) μB
E sigma→0 (E₀):  -127116.762660 eV
--- Hubbard shell moments (per corrected site; Tr N in electrons; μ in μ_B) ---
  shell 0 (Er): Tr N=10.9913  μ_S=(+2.9037, -0.0000, -0.0001)  μ_L=(+0.9702, -0.0004, -0.0039)  μ=(+3.8739, -0.0005, -0.0040)
  shell 1 (Er): Tr N=10.9929  μ_S=(-2.9027, -0.0001, -0.0002)  μ_L=(-0.9705, -0.0020, -0.0045)  μ=(-3.8732, -0.0021, -0.0047)
  shell 2 (Er): Tr N=10.9912  μ_S=(-2.9033, -0.0000, -0.0001)  μ_L=(-0.9690, -0.0009, -0.0034)  μ=(-3.8722, -0.0009, -0.0036)
  shell 3 (Er): Tr N=10.9930  μ_S=(+2.9031, -0.0001, -0.0002)  μ_L=(+0.9708, -0.0014, -0.0045)  μ=(+3.8739, -0.0015, -0.0047)

Our DFT code, high-frequency dielectric tensor by linear response in HSE06, polymorph S15, and the hybrid's share of exact exchange
  2.707   -0.011   -0.030
 -0.011    2.748    0.002
 -0.030    0.002    2.670
3 / trace = 3 / 8.125 = 0.369
Our DFT code warned that the k-mesh looks too coarse for this response.

On the structure relaxed in r2SCAN+EpsX+D4, polymorph S15 (52 atoms, P1, 15.403 Å³ an atom). The gaps are between the points of a coarse k-mesh, and so are upper limits
method and order                E (eV)         gap (eV)  net moment (μB)  moments (μB)
r2SCAN+EpsX+D4, lowest order    -127189.51121  8.203     0.0              Er +2.98,-2.98,-2.98,+2.98
r2SCAN+EpsX+D4, parallel spins  -127189.51119  8.191     12.0             Er +2.98,+2.98,+2.98,+2.98
HSE06+D4, lowest order          -127062.32703  5.876     0.0              Er +2.97,-2.96,-2.97,+2.96

The lowest order's own cell after that relaxation, and its moments over 0.3 μB, polymorph S15
a =   7.1486  -0.0151  -0.0142  (Å; length 7.149)
b =   0.2235   9.9649   0.0086  (Å; length 9.967)
c =   0.2023   0.1634  11.2434  (Å; length 11.246)
element  fractional position   moment (μB)
Er       0.0959 0.4967 0.7229  +2.98
Er       0.5836 0.9933 0.2648  -2.98
Er       0.9212 0.5115 0.2363  -2.98
Er       0.4276 0.0036 0.7765  +2.98

Starting structure, polymorph S3, as r²SCAN+rVV10 relaxed it
atoms  volume (Å³ an atom)
52     11.350

Our DFT code, linear response in r²SCAN+U, polymorph S3, in a first state, with U in = Er 4.0 eV, cell repeated 1×1×1
Crystal: 52 atoms, lattice volume = 590.208 Å³
Er (atom 48 and its equivalents): n₀ = 10.9950, χ₀ = -0.0125 eV⁻¹, χ = -0.0124 eV⁻¹, U = 0.805 eV
Er (atom 50 and its equivalents): n₀ = 10.9977, χ₀ = -0.0125 eV⁻¹, χ = -0.0124 eV⁻¹, U = 0.714 eV

Mean energy of the shell's filled levels (eV), polymorph S3, and the U at which r²SCAN+U meets HSE06: U in + (HSE06 − at U in) / (at U in + 1 − at U in)
element  measured from                      HSE06   at U in  at U in + 1  U (eV)
Er       the mean of the filled O p levels  -0.882  -1.233   -1.785       3.36

Our DFT code, linear response in r²SCAN+U, polymorph S3, in the lowest state of the search below, with U in = Er 3.36 eV, cell repeated 1×1×1
Crystal: 52 atoms, lattice volume = 590.208 Å³
Er (atom 48 and its equivalents): n₀ = 10.9977, χ₀ = -0.0141 eV⁻¹, χ = -0.0140 eV⁻¹, U = 0.602 eV
Er (atom 50 and its equivalents): n₀ = 11.0003, χ₀ = -0.0140 eV⁻¹, χ = -0.0139 eV⁻¹, U = 0.552 eV

Mean energy of the shell's filled levels (eV), polymorph S3, and the U at which r²SCAN+U meets HSE06: U in + (HSE06 − at U in) / (at U in + 1 − at U in)
element  measured from                      HSE06   at U in  at U in + 1  U (eV)
Er       the mean of the filled O p levels  -0.882  -0.874   -1.433       3.37

U by element, polymorph S3. The U used comes from the state before the last search, as the mean over that element's sites, and the last column is how far it moves when recalculated in that search's lowest state
element  U used (eV)  from              change (eV)
Er       3.36         matched to HSE06  0.01

Occupation-matrix control in r²SCAN+U, polymorph S3, Er with 11 electrons: 63 of 63 starts converged, and the lowest 45 end within 1 meV an ion of each other.
  
above lowest (eV an ion)  gap (eV)  moments (μB)
0.0000                    4.15      Er |m| 2.97 to 2.97

Our DFT code, U-ramping in r²SCAN+U, polymorph S3 (some columns)
ramp step   1: up U = 0.0000 eV  F+E_penalty+E_count = -127242.89531944 eV  (n_scf = 32, accepted)
ramp step   2: up U = 0.2500 eV  F+E_penalty+E_count = -127242.84476686 eV  (n_scf = 11, accepted)
ramp step   3: up U = 0.5000 eV  F+E_penalty+E_count = -127242.79550437 eV  (n_scf = 11, accepted)
ramp step   4: up U = 1.0000 eV  F+E_penalty+E_count = -127242.70061257 eV  (n_scf = 12, accepted)
ramp step   5: up U = 1.5000 eV  F+E_penalty+E_count = -127242.61019981 eV  (n_scf = 12, accepted)
ramp step   6: up U = 2.2500 eV  F+E_penalty+E_count = -127242.48211682 eV  (n_scf = 14, accepted)
ramp step   7: up U = 3.0000 eV  F+E_penalty+E_count = -127242.36204475 eV  (n_scf = 12, accepted)
ramp step   8: up U = 3.3600 eV  F+E_penalty+E_count = -127242.30695632 eV  (n_scf = 10, accepted)

The routes to the ground state at that U, polymorph S3. Each is named for its start, which the run is free to leave. The fillings tried have the nominal charge's count of electrons, or one within an electron of it. Where none of them beat the state that the search began with, an element's lowest filling is that state's
route                          E (eV)         gap (eV)  moments (μB)
lowest of all                  -127242.30696  4.148     Er +2.97,+2.97,+2.97,+2.97
each element's lowest filling  -127242.30696  4.148     Er +2.97,+2.97,+2.97,+2.97
Our code's search              -127242.30696  4.149     Er +2.97,+2.97,+2.97,+2.97
U-ramping                      -127242.30696  4.148     Er +2.97,+2.97,+2.97,+2.97

Unlike fillings after relaxation of the cell and atoms in r²SCAN+U+D4, polymorph S3. The spin orders are calculated on filling 1
state      atoms  volume (Å³ an atom)  space group  E (eV)         gap (eV)  moments (μB)
filling 1  52     11.443               R-3m         -127247.23224  4.008     Er +2.97,+2.97,+2.97,+2.97
filling 2  52     11.443               R-3m         -127247.23224  4.008     Er +2.97,+2.97,+2.97,+2.97

The primitive cell to which the supercells and wavevectors below refer, and its spins, polymorph S3
a =  -8.3501   0.0001   0.0000  (Å; length 8.350)
b =   4.1752  -7.2317   0.0001  (Å; length 8.350)
c =   4.1750   2.4103   9.8537  (Å; length 10.970)
element  fractional position   moment (μB)
Er       0.5000 0.7499 0.2508  +2.97
Er       0.4988 0.2493 0.7490  +2.97
Er       0.8323 0.9160 0.7491  +2.97
Er       0.1666 0.0832 0.2506  +2.97

Collinear spin orders in r²SCAN+U, polymorph S3, with the occupation matrices held (which in tests changed such energies by up to about a third): the lowest 14 of 14, each against parallel spins in its own supercell (rows of the matrix on the primitive cell)
supercell    spins     above parallel (meV a primitive cell)  gap (eV)
100/010/002  udduduud  -0.008                                 4.01
100/010/001  uddu      -0.007                                 4.01
100/010/001  uduu      -0.006                                 4.01
100/010/002  udududdu  -0.005                                 4.01
100/010/002  ududduud  0.001                                  4.01
100/010/002  uuuudddd  0.001                                  4.00
100/010/001  udud      0.002                                  4.01
100/010/002  uudduddd  0.004                                  4.00
100/010/002  ududdudu  0.004                                  4.01
100/010/002  uudduduu  0.005                                  4.00
100/010/002  uuududud  0.006                                  4.00
100/010/001  uuud      0.010                                  4.00
100/010/002  uudddduu  0.012                                  4.00
100/010/001  uudd      0.014                                  4.00

The order that is called the lowest from here on, polymorph S3
uuuu in 100/010/001
It lies 0.008 meV a primitive cell above udduduud in 100/010/002, and is taken because a near-tie goes to the earlier supercell in a fixed list, and to parallel spins.

Heisenberg fit, E = −Σ J s·s′ over pairs of unit spins within 7.71 Å, polymorph S3: 14 orders, rms energy 0.007 meV, rms miss of an order that is left out 0.005 meV
pair   distance (Å)  pairs a cell  J (meV)  error (meV)
Er–Er  4.82–4.82     6             0.001    0.000
Er–Er  4.91–4.91     2             -0.000   0.001
Er–Er  4.94–4.94     1             0.001    0.001
Er–Er  6.88–6.88     6             -0.000   0.000
Er–Er  6.90–6.91     9             -0.000   0.000

Our DFT code, HSE06, polymorph S3, the lowest order, run in supercell 100/010/001
Crystal: 52 atoms, lattice volume = 595.021 Å³
Magnetization: 12.0000 μB (248.0000 up, 236.0000 down)
Absolute magnetization: 12.0629 μB (∫|ρ↑−ρ↓|, with the PAW one-centre terms)
E sigma→0 (E₀):  -127053.955222 eV

Our DFT code, HSE06, polymorph S3, a rival (uddu in 100/010/001), run in supercell 100/010/001
Crystal: 52 atoms, lattice volume = 595.021 Å³
Magnetization: 0.0000 μB (242.0000 up, 242.0000 down)
Absolute magnetization: 12.0645 μB (∫|ρ↑−ρ↓|, with the PAW one-centre terms)
E sigma→0 (E₀):  -127053.955217 eV

That rival above the lowest order, polymorph S3. It is the closest among the orders that fit one supercell with the lowest, kept their moments before the hybrid and differ from it in the fitted pairs' alignments. The hybrid's difference is rounded to a hundredth of a meV
functional  meV a primitive cell
r²SCAN+U    -0.007
HSE06       0.000
other orders that lie below that rival in r²SCAN+U and weren't run in HSE06: 1, the nearest within 0.008 meV of the lowest

No Monte Carlo for polymorph S3, as the fit doesn't determine the couplings: the orders' rms energy is under a tenth of a meV
range of the orders' energies, a spin, over k_B (K): 0.0611

The lowest order after its own relaxation in r²SCAN+U+D4, polymorph S3
state         atoms  volume (Å³ an atom)  space group  E (eV)         gap (eV)  moments (μB)
lowest order  52     11.443               R-3m         -127247.23225  4.008     Er +2.97,+2.97,+2.97,+2.97



Our DFT code, the run with spin–orbit coupling, polymorph S3. Fully relativistic potentials give this energy a zero of its own.
  R²SCAN+U gives a shell that isn't half full too little orbital moment, in an f shell by several times, so its orbital and total
  moments here are unreliable
Magnetization: |M| = 11.8047 μB,  M = (+11.8047, +0.0000, +0.0000) μB
E sigma→0 (E₀):  -127117.306384 eV
--- Hubbard shell moments (per corrected site; Tr N in electrons; μ in μ_B) ---
  shell 0 (Er): Tr N=10.9976  μ_S=(+2.9002, +0.0000, -0.0000)  μ_L=(+0.9649, +0.0000, +0.0000)  μ=(+3.8651, +0.0000, +0.0000)
  shell 1 (Er): Tr N=10.9976  μ_S=(+2.9002, +0.0000, +0.0000)  μ_L=(+0.9649, -0.0000, -0.0000)  μ=(+3.8651, -0.0000, -0.0000)
  shell 2 (Er): Tr N=11.0001  μ_S=(+2.8993, +0.0000, -0.0000)  μ_L=(+0.9637, -0.0000, +0.0000)  μ=(+3.8630, -0.0000, +0.0000)
  shell 3 (Er): Tr N=11.0001  μ_S=(+2.8993, +0.0000, -0.0000)  μ_L=(+0.9636, -0.0000, +0.0000)  μ=(+3.8629, +0.0000, +0.0000)

Our DFT code, high-frequency dielectric tensor by linear response in HSE06, polymorph S3, and the hybrid's share of exact exchange
  3.584   -0.000    0.000
 -0.000    3.584    0.000
  0.000    0.000    3.096
3 / trace = 3 / 10.264 = 0.292
Our DFT code warned that the k-mesh looks too coarse for this response.

On the structure relaxed in r2SCAN+EpsX+D4, polymorph S3 (52 atoms, R-3m, 11.133 Å³ an atom). The gaps are between the points of a coarse k-mesh, and so are upper limits
method and order              E (eV)         gap (eV)  net moment (μB)  moments (μB)
r2SCAN+EpsX+D4, lowest order  -127202.25276  7.515     12.0             Er +2.98,+2.98,+2.98,+2.98
HSE06+D4, lowest order        -127064.57014  5.681     12.0             Er +2.97,+2.97,+2.97,+2.97

The lowest order's own cell after that relaxation, and its moments over 0.3 μB, polymorph S3
a =  -8.2574   0.0000  -0.0000  (Å; length 8.257)
b =   4.1287  -7.1511  -0.0000  (Å; length 8.257)
c =   4.1287   2.3837   9.8039  (Å; length 10.902)
element  fractional position   moment (μB)
Er       0.5001 0.7500 0.2508  +2.98
Er       0.4988 0.2493 0.7489  +2.98
Er       0.8324 0.9161 0.7493  +2.98
Er       0.1664 0.0831 0.2504  +2.98

Starting structure, polymorph S4, as r²SCAN+rVV10 relaxed it
atoms  volume (Å³ an atom)
52     11.310

Our DFT code, linear response in r²SCAN+U, polymorph S4, in a first state, with U in = Er 4.0 eV, cell repeated 1×1×1
Crystal: 52 atoms, lattice volume = 588.097 Å³
Er (atom 48 and its equivalents): n₀ = 11.0361, χ₀ = -7.4613 eV⁻¹, χ = -0.0844 eV⁻¹, U = 12.492 eV
Er (atom 50 and its equivalents): n₀ = 10.9958, χ₀ = -0.0125 eV⁻¹, χ = -0.0123 eV⁻¹, U = 0.824 eV

Mean energy of the shell's filled levels (eV), polymorph S4, and the U at which r²SCAN+U meets HSE06: U in + (HSE06 − at U in) / (at U in + 1 − at U in)
element  measured from                      HSE06   at U in  at U in + 1  U (eV)
Er       the mean of the filled O p levels  -0.629  -0.754   -1.248       3.75

Our DFT code, linear response in r²SCAN+U, polymorph S4, in the lowest state of the search below, with U in = Er 3.75 eV, cell repeated 1×1×1
Crystal: 52 atoms, lattice volume = 588.097 Å³
Er (atom 48 and its equivalents): n₀ = 10.9975, χ₀ = -0.0131 eV⁻¹, χ = -0.0130 eV⁻¹, U = 0.662 eV
Er (atom 49 and its equivalents): n₀ = 10.9975, χ₀ = -0.0131 eV⁻¹, χ = -0.0130 eV⁻¹, U = 0.662 eV
Er (atom 50 and its equivalents): n₀ = 10.9968, χ₀ = -0.0130 eV⁻¹, χ = -0.0129 eV⁻¹, U = 0.698 eV
Er (atom 51 and its equivalents): n₀ = 10.9968, χ₀ = -0.0130 eV⁻¹, χ = -0.0129 eV⁻¹, U = 0.698 eV

Mean energy of the shell's filled levels (eV), polymorph S4, and the U at which r²SCAN+U meets HSE06: U in + (HSE06 − at U in) / (at U in + 1 − at U in)
element  measured from                      HSE06   at U in  at U in + 1  U (eV)
Er       the mean of the filled O p levels  -0.928  -1.147   -1.701       3.36

U by element, polymorph S4. The U used comes from the state before the last search, as the mean over that element's sites, and the last column is how far it moves when recalculated in that search's lowest state
element  U used (eV)  from              change (eV)
Er       3.75         matched to HSE06  -0.39

Occupation-matrix control in r²SCAN+U, polymorph S4, Er with 11 electrons: 63 of 63 starts converged, and the lowest 46 end within 1 meV an ion of each other.
  
above lowest (eV an ion)  gap (eV)  moments (μB)
0.0000                    4.21      Er |m| 2.97 to 2.97

Our DFT code, U-ramping in r²SCAN+U, polymorph S4 (some columns)
ramp step   1: up U = 0.0000 eV  F+E_penalty+E_count = -127242.69333743 eV  (n_scf = 49, accepted)
ramp step   2: up U = 0.2500 eV  F+E_penalty+E_count = -127242.64287010 eV  (n_scf = 10, accepted)
ramp step   3: up U = 0.5000 eV  F+E_penalty+E_count = -127242.59369093 eV  (n_scf = 10, accepted)
ramp step   4: up U = 1.0000 eV  F+E_penalty+E_count = -127242.49895988 eV  (n_scf = 12, accepted)
ramp step   5: up U = 1.5000 eV  F+E_penalty+E_count = -127242.40870002 eV  (n_scf = 12, accepted)
ramp step   6: up U = 2.2500 eV  F+E_penalty+E_count = -127242.28083215 eV  (n_scf = 12, accepted)
ramp step   7: up U = 3.0000 eV  F+E_penalty+E_count = -127242.16095922 eV  (n_scf = 12, accepted)
ramp step   8: up U = 3.7500 eV  F+E_penalty+E_count = -127242.04808402 eV  (n_scf = 12, accepted)

The routes to the ground state at that U, polymorph S4. Each is named for its start, which the run is free to leave. The fillings tried have the nominal charge's count of electrons, or one within an electron of it. Where none of them beat the state that the search began with, an element's lowest filling is that state's
route                          E (eV)         gap (eV)  moments (μB)
lowest of all                  -127242.04808  4.212     Er +2.97,+2.97,+2.97,+2.97
each element's lowest filling  -127242.04808  4.211     Er +2.97,+2.97,+2.97,+2.97
Our code's search              -127242.04808  4.211     Er +2.97,+2.97,+2.97,+2.97
U-ramping                      -127242.04808  4.212     Er +2.97,+2.97,+2.97,+2.97

Unlike fillings after relaxation of the cell and atoms in r²SCAN+U+D4, polymorph S4. The spin orders are calculated on filling 1
state      atoms  volume (Å³ an atom)  space group  E (eV)         gap (eV)  moments (μB)
filling 1  52     11.401               P-3m1        -127246.98184  4.24      Er +2.97,+2.97,+2.97,+2.97
filling 2  52     11.401               P-3m1        -127246.98184  4.24      Er +2.97,+2.97,+2.97,+2.97

The primitive cell to which the supercells and wavevectors below refer, and its spins, polymorph S4
a =   8.3475   0.0001   0.0001  (Å; length 8.347)
b =   4.1738   7.2292   0.0000  (Å; length 8.348)
c =   0.0001  -0.0000   9.8240  (Å; length 9.824)
element  fractional position   moment (μB)
Er       0.0001 0.0003 0.2454  +2.97
Er       0.0001 0.0003 0.7544  +2.97
Er       0.3335 0.3337 0.7487  +2.97
Er       0.6668 0.6670 0.2510  +2.97

Collinear spin orders in r²SCAN+U, polymorph S4, with the occupation matrices held (which in tests changed such energies by up to about a third): the lowest 12 of 12, each against parallel spins in its own supercell (rows of the matrix on the primitive cell)
supercell    spins     above parallel (meV a primitive cell)  gap (eV)
100/010/001  uddu      -0.020                                 4.25
100/010/002  uuudduud  -0.013                                 4.25
100/010/002  uuuddudu  -0.006                                 4.25
100/010/001  uuud      -0.005                                 4.24
100/010/002  ududdudu  -0.004                                 4.25
100/010/002  udduduud  -0.002                                 4.25
100/010/001  uduu      -0.000                                 4.24
100/010/001  uudd      -0.000                                 4.25
100/010/002  uduuduud  0.000                                  4.25
100/010/002  uudduduu  0.008                                  4.25
100/010/001  udud      0.009                                  4.25
100/010/002  uudddduu  0.014                                  4.25

The order that is called the lowest from here on, polymorph S4
uddu in 100/010/001

Heisenberg fit, E = −Σ J s·s′ over pairs of unit spins within 7.71 Å, polymorph S4: 12 orders, rms energy 0.009 meV, rms miss of an order that is left out 0.003 meV
pair   distance (Å)  pairs a cell  J (meV)  error (meV)
Er–Er  4.82–4.82     7             0.001    0.000
Er–Er  5.00–5.00     1             0.001    0.001
Er–Er  6.86–6.87     9             -0.001   0.000
Er–Er  6.90–6.91     9             -0.000   0.000

Our DFT code, HSE06, polymorph S4, the lowest order, run in supercell 100/010/001
Crystal: 52 atoms, lattice volume = 592.832 Å³
Magnetization: 0.0000 μB (242.0000 up, 242.0000 down)
Absolute magnetization: 12.0649 μB (∫|ρ↑−ρ↓|, with the PAW one-centre terms)
E sigma→0 (E₀):  -127053.730907 eV

Our DFT code, HSE06, polymorph S4, a rival (uuuu in 100/010/001), run in supercell 100/010/001
Crystal: 52 atoms, lattice volume = 592.832 Å³
Magnetization: 12.0000 μB (248.0000 up, 236.0000 down)
Absolute magnetization: 12.0622 μB (∫|ρ↑−ρ↓|, with the PAW one-centre terms)
E sigma→0 (E₀):  -127053.730914 eV

That rival above the lowest order, polymorph S4. It is the closest among the orders that fit one supercell with the lowest, kept their moments before the hybrid and differ from it in the fitted pairs' alignments. The hybrid's difference is rounded to a hundredth of a meV
functional  meV a primitive cell
r²SCAN+U    0.020
HSE06       -0.010
other orders that lie below that rival in r²SCAN+U and weren't run in HSE06: 7, the nearest within 0.007 meV of the lowest

No Monte Carlo for polymorph S4, as the fit doesn't determine the couplings: the orders' rms energy is under a tenth of a meV
range of the orders' energies, a spin, over k_B (K): 0.0965

The lowest order after its own relaxation in r²SCAN+U+D4, polymorph S4
state         atoms  volume (Å³ an atom)  space group  E (eV)         gap (eV)  moments (μB)
lowest order  52     11.401               P-3m1        -127246.98186  4.257     Er +2.97,-2.97,-2.97,+2.97



Our DFT code, the run with spin–orbit coupling, polymorph S4. Fully relativistic potentials give this energy a zero of its own.
  R²SCAN+U gives a shell that isn't half full too little orbital moment, in an f shell by several times, so its orbital and total
  moments here are unreliable
Magnetization: |M| = 0.0000 μB,  M = (-0.0000, -0.0000, +0.0000) μB
E sigma→0 (E₀):  -127117.047459 eV
--- Hubbard shell moments (per corrected site; Tr N in electrons; μ in μ_B) ---
  shell 0 (Er): Tr N=10.9974  μ_S=(+2.9017, -0.0000, +0.0000)  μ_L=(+0.9658, +0.0000, -0.0000)  μ=(+3.8674, -0.0000, -0.0000)
  shell 1 (Er): Tr N=10.9974  μ_S=(-2.9017, +0.0000, +0.0000)  μ_L=(-0.9657, -0.0000, -0.0000)  μ=(-3.8674, -0.0000, -0.0000)
  shell 2 (Er): Tr N=10.9967  μ_S=(-2.9020, +0.0000, -0.0000)  μ_L=(-0.9659, +0.0000, +0.0000)  μ=(-3.8679, +0.0000, +0.0000)
  shell 3 (Er): Tr N=10.9967  μ_S=(+2.9021, -0.0000, +0.0000)  μ_L=(+0.9654, -0.0000, -0.0001)  μ=(+3.8674, -0.0000, -0.0001)

Our DFT code, high-frequency dielectric tensor by linear response in HSE06, polymorph S4, and the hybrid's share of exact exchange
  3.599    0.000   -0.000
  0.000    3.599    0.000
 -0.000    0.000    3.102
3 / trace = 3 / 10.300 = 0.291
Our DFT code warned that the k-mesh looks too coarse for this response.

On the structure relaxed in r2SCAN+EpsX+D4, polymorph S4 (52 atoms, P-3m1, 11.106 Å³ an atom). The gaps are between the points of a coarse k-mesh, and so are upper limits
method and order                E (eV)         gap (eV)  net moment (μB)  moments (μB)
r2SCAN+EpsX+D4, lowest order    -127202.20839  7.491     0.0              Er +2.98,-2.98,-2.98,+2.98
r2SCAN+EpsX+D4, parallel spins  -127202.20837  7.474     12.0             Er +2.98,+2.98,+2.98,+2.98
HSE06+D4, lowest order          -127064.3857   5.773     0.0              Er +2.97,-2.97,-2.97,+2.97

The lowest order's own cell after that relaxation, and its moments over 0.3 μB, polymorph S4
a =   8.2549  -0.0000  -0.0000  (Å; length 8.255)
b =   4.1275   7.1490   0.0000  (Å; length 8.255)
c =  -0.0000   0.0000   9.7862  (Å; length 9.786)
element  fractional position   moment (μB)
Er       0.0001 0.0003 0.2457  +2.98
Er       0.0001 0.0003 0.7540  -2.98
Er       0.3335 0.3337 0.7489  -2.98
Er       0.6668 0.6670 0.2508  +2.98

Starting structure, polymorph S5, as r²SCAN+rVV10 relaxed it
atoms  volume (Å³ an atom)
52     11.272

Our DFT code, linear response in r²SCAN+U, polymorph S5, in a first state, with U in = Er 4.0 eV, cell repeated 1×1×1
Crystal: 52 atoms, lattice volume = 586.141 Å³
Er (atom 48 and its equivalents): n₀ = 10.9847, χ₀ = -0.0091 eV⁻¹, χ = -0.0089 eV⁻¹, U = 2.840 eV
Er (atom 49 and its equivalents): n₀ = 10.9971, χ₀ = -0.0125 eV⁻¹, χ = -0.0124 eV⁻¹, U = 0.744 eV
Er (atom 50 and its equivalents): n₀ = 11.0063, χ₀ = -0.0182 eV⁻¹, χ = -0.0179 eV⁻¹, U = 0.890 eV
Er (atom 51 and its equivalents): n₀ = 10.9952, χ₀ = -0.0126 eV⁻¹, χ = -0.0125 eV⁻¹, U = 0.795 eV

Mean energy of the shell's filled levels (eV), polymorph S5, and the U at which r²SCAN+U meets HSE06: U in + (HSE06 − at U in) / (at U in + 1 − at U in)
element  measured from                      HSE06   at U in  at U in + 1  U (eV)
Er       the mean of the filled O p levels  -0.885  -1.193   -1.757       3.46

Our DFT code, linear response in r²SCAN+U, polymorph S5, in the lowest state of the search below, with U in = Er 3.46 eV, cell repeated 1×1×1
Crystal: 52 atoms, lattice volume = 586.141 Å³
Er (atom 48 and its equivalents): n₀ = 10.9993, χ₀ = -0.0137 eV⁻¹, χ = -0.0136 eV⁻¹, U = 0.589 eV
Er (atom 49 and its equivalents): n₀ = 10.9993, χ₀ = -0.0137 eV⁻¹, χ = -0.0136 eV⁻¹, U = 0.589 eV
Er (atom 50 and its equivalents): n₀ = 10.9974, χ₀ = -0.0139 eV⁻¹, χ = -0.0138 eV⁻¹, U = 0.619 eV
Er (atom 51 and its equivalents): n₀ = 10.9974, χ₀ = -0.0139 eV⁻¹, χ = -0.0138 eV⁻¹, U = 0.620 eV

Mean energy of the shell's filled levels (eV), polymorph S5, and the U at which r²SCAN+U meets HSE06: U in + (HSE06 − at U in) / (at U in + 1 − at U in)
element  measured from                      HSE06   at U in  at U in + 1  U (eV)
Er       the mean of the filled O p levels  -0.947  -0.997   -1.552       3.37

U by element, polymorph S5. The U used comes from the state before the last search, as the mean over that element's sites, and the last column is how far it moves when recalculated in that search's lowest state
element  U used (eV)  from              change (eV)
Er       3.46         matched to HSE06  -0.09

Occupation-matrix control in r²SCAN+U, polymorph S5, Er with 11 electrons: 63 of 63 starts converged, and the lowest 45 end within 1 meV an ion of each other.
  
above lowest (eV an ion)  gap (eV)  moments (μB)
0.0000                    4.14      Er |m| 2.97 to 2.97

The routes to the ground state at that U, polymorph S5. Each is named for its start, which the run is free to leave. The fillings tried have the nominal charge's count of electrons, or one within an electron of it. Where none of them beat the state that the search began with, an element's lowest filling is that state's
route                          E (eV)         gap (eV)  moments (μB)
lowest of all                  -127242.04817  4.14      Er +2.97,+2.97,+2.97,+2.97
each element's lowest filling  -127242.04817  4.14      Er +2.97,+2.97,+2.97,+2.97
Our code's search              -127241.48903  3.898     Er +2.97,+2.97,+2.98,+2.98
U-ramping                      not converged            none

Unlike fillings after relaxation of the cell and atoms in r²SCAN+U+D4, polymorph S5. The spin orders are calculated on filling 2
state      atoms  volume (Å³ an atom)  space group  E (eV)         gap (eV)  moments (μB)
filling 1  52     11.364               R-3m         -127247.00282  4.092     Er +2.97,+2.97,+2.97,+2.97
filling 2  52     11.364               R-3m         -127247.00284  4.092     Er +2.97,+2.97,+2.97,+2.97

The primitive cell to which the supercells and wavevectors below refer, and its spins, polymorph S5
a =  -8.3454   0.0002  -0.0001  (Å; length 8.345)
b =   4.1729  -7.2275   0.0000  (Å; length 8.346)
c =   4.1728   2.4091   9.7974  (Å; length 10.918)
element  fractional position   moment (μB)
Er       0.4999 0.2499 0.7506  +2.97
Er       0.4989 0.7493 0.2491  +2.97
Er       0.1654 0.0826 0.2488  +2.97
Er       0.8335 0.9166 0.7509  +2.97

Collinear spin orders in r²SCAN+U, polymorph S5, with the occupation matrices held (which in tests changed such energies by up to about a third): the lowest 14 of 14, each against parallel spins in its own supercell (rows of the matrix on the primitive cell)
supercell    spins     above parallel (meV a primitive cell)  gap (eV)
100/010/001  uddu      -0.024                                 4.10
100/010/002  uuuudddd  -0.016                                 4.10
100/010/001  uuud      -0.013                                 4.10
100/010/002  ududduud  -0.012                                 4.10
100/010/002  ududdudu  -0.011                                 4.10
100/010/002  udududdu  -0.009                                 4.10
100/010/002  udduduud  -0.008                                 4.10
100/010/002  uuududud  -0.006                                 4.10
100/010/001  uudd      -0.001                                 4.10
100/010/002  uudduddd  -0.000                                 4.10
100/010/001  uduu      0.001                                  4.10
100/010/001  udud      0.001                                  4.10
100/010/002  uudduduu  0.004                                  4.10
100/010/002  uudddduu  0.011                                  4.10

The order that is called the lowest from here on, polymorph S5
uddu in 100/010/001

Heisenberg fit, E = −Σ J s·s′ over pairs of unit spins within 7.71 Å, polymorph S5: 14 orders, rms energy 0.011 meV, rms miss of an order that is left out 0.007 meV
pair   distance (Å)  pairs a cell  J (meV)  error (meV)
Er–Er  4.82–4.82     6             0.001    0.000
Er–Er  4.88–4.88     1             -0.002   0.001
Er–Er  4.92–4.92     2             -0.000   0.001
Er–Er  6.86–6.86     9             -0.001   0.000
Er–Er  6.88–6.89     6             -0.001   0.000

Our DFT code, HSE06, polymorph S5, the lowest order, run in supercell 100/010/001
Crystal: 52 atoms, lattice volume = 590.933 Å³
Magnetization: 0.0000 μB (242.0000 up, 242.0000 down)
Absolute magnetization: 12.0632 μB (∫|ρ↑−ρ↓|, with the PAW one-centre terms)
E sigma→0 (E₀):  -127053.672179 eV

Our DFT code, HSE06, polymorph S5, a rival (uuud in 100/010/001), run in supercell 100/010/001
Crystal: 52 atoms, lattice volume = 590.933 Å³
Magnetization: 6.0000 μB (245.0000 up, 239.0000 down)
Absolute magnetization: 12.0614 μB (∫|ρ↑−ρ↓|, with the PAW one-centre terms)
E sigma→0 (E₀):  -127053.672179 eV

That rival above the lowest order, polymorph S5. It is the closest among the orders that fit one supercell with the lowest, kept their moments before the hybrid and differ from it in the fitted pairs' alignments. The hybrid's difference is rounded to a hundredth of a meV
functional  meV a primitive cell
r²SCAN+U    0.011
HSE06       -0.000
other orders that lie below that rival in r²SCAN+U and weren't run in HSE06: 1, the nearest within 0.007 meV of the lowest
